# Thermal expansion and heat capacity: TaVCu18As3PO24, polymorph F1

The nominal charges in TaVCu18As3PO24 are Ta +5, V +5, Cu +1, As +5, P +5 and O -2.

Thermal expansion and heat capacity of polymorph F1, from harmonic phonons in the learned potential
Polymorph F1 is an ensemble of orderings. The values are for ordering F1-7 (P1, 48 atoms), ordering F1-1 (P1, 48 atoms) and ordering F1-11 (P1, 48 atoms), which stand for 47%, 47% and 6% of its weight at 300 K, each for itself and for any uncalculated orderings that are assigned to it. Its values are their averages with those weights, scaled to add up to one, at every temperature, and a spread is their weighted standard deviation. Each is a periodic ordering, so disorder within a crystal isn't included.
| At 300 K | Value | Error bar | The bar covers | Spread among orderings |
| --- | --- | --- | --- | --- |
| Volume expansion, first order (10⁻⁶/K) | 35.4 | ±2.2 | supercell, mesh and strain; the two theories | 3.6 |
| Volume expansion, quasi-harmonic over volume (10⁻⁶/K) | 36.0 | ±3.4 | the two theories; the fit's range | 1.5 |
| Grüneisen parameter, αBV/Cv | 0.64 | ±0.04 | supercell, mesh and strain; the two theories | 0.05 |
| Cp (J/(K mol of atoms)) | 19.47 | ±0.04 | supercell, mesh and strain; the expansion's bar | 0.03 |
| Vibrational entropy (J/(K mol of atoms)) | 26.43 | ±0.01 | supercell, mesh and strain | 0.03 |
| Static bulk modulus (GPa) | 44.6 | ±0.5 | supercell, mesh and strain | 1.1 |
| Bulk modulus, quasi-harmonic over volume (GPa) | 41.6 | ±1.7 | the fit's range | 1.8 |
| Cp (J/(g K)) | 0.464 | ±0.001 | supercell, mesh and strain; the expansion's bar | 0.001 |
| Debye temperature of the hot limit, from the mean square frequency (K) | 822 | not calculated | nothing | 1 |

Linear expansion of ordering F1-7 at 300 K, to first order (10⁻⁶/K)
| Run | Along a | Along b | Along c | Least principal value | Middle | Greatest |
| --- | --- | --- | --- | --- | --- | --- |
| Main | −9.0 | 36.6 | 17.1 | −19.7 | 14.1 | 44.4 |
| Repeated with other settings | 0.1 | 28.6 | 12.7 | −3.7 | 6.7 | 35.8 |

Against temperature
| T (K) | Volume expansion, first order (10⁻⁶/K) | Volume expansion, quasi-harmonic over volume (10⁻⁶/K) | Cp, first order (J/(g K)) | Bulk modulus, quasi-harmonic over volume (GPa) |
| --- | --- | --- | --- | --- |
| 100 | 26.0 | 26.9 | 0.266 | 43.4 |
| 200 | 32.9 | 33.8 | 0.390 | 42.4 |
| 300 | 35.4 | 36.0 | 0.464 | 41.6 |
| 400 | 36.5 | 36.7 | 0.509 | 40.9 |
| 600 | 37.4 | 36.7 | 0.556 | 39.6 |

Sources of the error bar on the first-order volume expansion of ordering F1-7, added in quadrature
| Source | Arithmetic | Change (10⁻⁶/K) |
| --- | --- | --- |
| supercell, mesh and strain | 38.76 − 38.77 | −0.01 |
| the two theories | 37.45 − 38.77 | −1.32 |

Sources of the error bar on the first-order volume expansion of ordering F1-1, which adds most to the mean bar, added in quadrature
| Source | Arithmetic | Change (10⁻⁶/K) |
| --- | --- | --- |
| supercell, mesh and strain | 32.41 − 31.59 | 0.82 |
| the two theories | 34.46 − 31.59 | 2.87 |

Limits and warnings
Each error bar is the weighted mean of the orderings' own.
No bar covers anharmonicity beyond the quasi-harmonic level or the functional's error.
For these phonons DFT's structure of ordering F1-7 was relaxed afresh in the learned potential, which changed it by 5.6% in volume and up to 0.64 Å in an atom's place. The phonons are those of the result, which can differ from the search's structure too.
For these phonons DFT's structure of ordering F1-1 was relaxed afresh in the learned potential, which changed it by 5.7% in volume and up to 0.74 Å in an atom's place. The phonons are those of the result, which can differ from the search's structure too.
For these phonons DFT's structure of ordering F1-11 was relaxed afresh in the learned potential, which changed it by 5.2% in volume and up to 0.61 Å in an atom's place. The phonons are those of the result, which can differ from the search's structure too.
With the force constants interpolated between the supercell's own wave vectors, ordering F1-11 has imaginary modes down to 0.32i THz, which are left out of any sum that meets them. At q = (−2/11, 2/11, −1/11) in the conventional cell's reciprocal axes, interpolation gives 0.32i THz, and a supercell that holds that wave vector gives 0.40 THz. So that mode is an artefact of the interpolation. False softness tends to overstate the atoms' thermal motion, and makes other values that hang on the lowest modes less sure.
For Cu in ordering F1-7 48% of the rms force isn't harmonic at 600 K, so that element's motion is rough from there.
For Cu in ordering F1-1 47% of the rms force isn't harmonic at 600 K, so that element's motion is rough from there.
For Cu in ordering F1-11 48% of the rms force isn't harmonic at 600 K, so that element's motion is rough from there.
No separate long-range electric term is added to the phonons, so the splitting of longitudinal from transverse optical modes is missing at Γ and rough near it.
Values above room temperature assume that the phase survives.

Wall time and hardware
The relaxation and the phonons at rest, under strain and at each volume, with their tests, in the learned potential, for ordering F1-7 (48 atoms in the cell): 609 s on one H100 and 20 CPU cores, both shared with up to five other calculations.
The relaxation and the phonons at rest, under strain and at each volume, with their tests, in the learned potential, for ordering F1-1 (48 atoms in the cell): 501 s on one H100 and 20 CPU cores, both shared with up to five other calculations.
The relaxation and the phonons at rest, under strain and at each volume, with their tests, in the learned potential, for ordering F1-11 (48 atoms in the cell): 564 s on one H100 and 20 CPU cores, both shared with up to five other calculations.
